# A swap for F1-1: Sc2SnI8

Its self-consistent runs, the preliminary ones and those for corrections included. Energies and band edges depend on the cutoff and k-points, and different programs and functionals share no zero. A gap that is reported also takes in k-points off these meshes
| Program | Functional | Cutoff (eV) | Cell | Å³/atom | k-points | Energy (eV) | Band edges on its mesh (eV) | Pressure (GPa) | Largest force (eV/Å) |
| --- | --- | --- | --- | --- | --- | --- | --- | --- | --- |
| Our DFT code | r2scan+rvv10 | 500 | Sc4Sn2I16 | 39.310 | 7 | −141073.82599 | 5.0573 7.0367 | −0.144 | 0.0240 |
| Our DFT code | r2scan+rvv10 | 500 | Sc4Sn2I16 | 38.980 | 7 | −141073.82930 | 5.1714 7.1341 | −0.000 | 0.0018 |
| Our DFT code | r2scan+rvv10 | 500 | Sc4Sn2I16 | 38.980 | 31 | −141073.82875 | 5.2318 7.1225 | 0.000 | 0.0019 |
| Our DFT code | r2scan+rvv10 | 500 | Sn6Sc12I48 | 38.980 | 3 | −423221.23054 | 5.3250 7.1112 | 0.016 | 0.0123 |
| Our DFT code | r2scan+rvv10 (spin) | 500 | Sn6Sc12I48 | 38.980 | 3 | −423221.23054 | 5.3250 7.1112 | 0.016 | 0.0122 |
| Our DFT code | r2scan+rvv10 | 500 | Sn6Sc12I48 | 38.980 | 3 | −423221.10405 | 5.3229 7.0670 | 0.015 | 0.0195 |
| Our DFT code | r2scan+rvv10 (spin) | 500 | Sn6Sc12I48 | 38.980 | 3 | −423221.10405 | 5.3228 7.0670 | 0.015 | 0.0195 |
| Our DFT code | r2scan+rvv10 (spin) | 500 | Sn6Sc12I48 | 38.980 | 3 | −423221.10405 | 5.3229 7.0670 | 0.015 | 0.0195 |
| Our DFT code | r2scan+rvv10 | 500 | Sn6Sc12I48 | 38.980 | 3 | −423221.08355 | 5.3885 7.0399 | 0.012 | 0.0076 |
| Our DFT code | r2scan+rvv10 (spin) | 500 | Sn6Sc12I48 | 38.980 | 3 | −423221.08355 | 5.3885 7.0399 | 0.012 | 0.0077 |
| Our DFT code | r2scan+rvv10 | 500 | Sc4Sn2I16 | 38.980 | 14 | −141073.82870 | 5.2188 7.1239 | 0.000 | 0.0019 |
| Our DFT code | r2scan+rvv10 | 500 | Sc4Sn2I16 | 38.980 | 7 | −141073.82930 | 5.1715 7.1340 |  |  |
| Our DFT code | r2scan+rvv10 | 500 | Sc4Sn2I16 | 38.980 | 7 | −141073.83064 | 5.1093 7.1400 | −0.002 | 0.0046 |
| Our DFT code | r2scan+rvv10 | 500 | Sn6Sc12I48 | 38.980 | 6 | −423221.22724 | 5.3580 7.1106 | 0.017 | 0.0138 |
| Our DFT code | r2scan+rvv10 | 500 | Sn6Sc12I48 | 38.980 | 6 | −423221.10266 | 5.3445 7.0655 | 0.016 | 0.0197 |
| Our DFT code | r2scan+rvv10 | 500 | Sn6Sc12I48 | 38.980 | 6 | −423221.08377 | 5.4097 7.0392 | 0.013 | 0.0090 |
| Our DFT code | r2scan+rvv10 | 500 | Sc12Sn6I48 | 38.980 | 3 | −423221.49188 | 5.1095 7.1393 | −0.001 | 0.0119 |
